# Thermal expansion and heat capacity: La2CeZn3Pb3Br21, polymorph S445

The nominal charges in La2CeZn3Pb3Br21 are La +3, Ce +3, Zn +2, Pb +2 and Br -1.

Thermal expansion and heat capacity of polymorph S445, from harmonic phonons in the learned potential
| At 300 K | Value | Error bar | The bar covers |
| --- | --- | --- | --- |
| Volume expansion, first order (10⁻⁶/K) | 68.7 | ±8.8 | supercell, mesh and strain; the two theories |
| Volume expansion, quasi-harmonic over volume (10⁻⁶/K) | 76.8 | ±8.9 | the two theories; the fit's range |
| Grüneisen parameter, αBV/Cv | 1.21 | ±0.15 | supercell, mesh and strain; the two theories |
| Cp (J/(K mol of atoms)) | 24.94 | ±0.18 | supercell, mesh and strain; the expansion's bar |
| Vibrational entropy (J/(K mol of atoms)) | 46.98 | ±0.03 | supercell, mesh and strain |
| Static bulk modulus (GPa) | 23.8 | ±0.1 | supercell, mesh and strain |
| Bulk modulus, quasi-harmonic over volume (GPa) | 20.4 | ±0.7 | the fit's range |
| Cp (J/(g K)) | 0.257 | ±0.002 | supercell, mesh and strain; the expansion's bar |
| Debye temperature of the hot limit, from the mean square frequency (K) | 219 | not calculated | nothing |

Linear expansion of S445 at 300 K, to first order (10⁻⁶/K)
| Run | Along a | Along b | Along c | Least principal value | Middle | Greatest |
| --- | --- | --- | --- | --- | --- | --- |
| Main | 15.8 | 35.6 | 15.9 | 13.3 | 15.4 | 39.9 |
| Repeated with other settings | 17.9 | 33.7 | 15.6 | 15.2 | 17.6 | 39.3 |

Against temperature
| T (K) | Volume expansion, first order (10⁻⁶/K) | Volume expansion, quasi-harmonic over volume (10⁻⁶/K) | Cp, first order (J/(g K)) | Bulk modulus, quasi-harmonic over volume (GPa) |
| --- | --- | --- | --- | --- |
| 100 | 60.3 | 62.8 | 0.211 | 22.5 |
| 200 | 67.2 | 72.4 | 0.247 | 21.5 |
| 300 | 68.7 | 76.8 | 0.257 | 20.4 |
| 400 | 69.2 | 80.4 | 0.262 | 19.3 |
| 600 | 69.6 | 87.9 | 0.269 | 17.3 |

Sources of the error bar on the first-order volume expansion of S445, added in quadrature
| Source | Arithmetic | Change (10⁻⁶/K) |
| --- | --- | --- |
| supercell, mesh and strain | 72.06 − 68.69 | 3.37 |
| the two theories | 76.78 − 68.69 | 8.09 |

Limits and warnings
No bar covers anharmonicity beyond the quasi-harmonic level or the functional's error.
With the force constants interpolated between the supercell's own wave vectors, S445 has imaginary modes down to 0.10i THz, which are left out of any sum that meets them. At q = (0, 0, 1/5) in the conventional cell's reciprocal axes, interpolation gives 0.10i THz, and a supercell that holds that wave vector gives 0.17 THz. So that mode is an artefact of the interpolation.
The potential has no spins, so magnetic order, its heat capacity and its coupling to the lattice are left out.
In S445 47% of the rms force at 600 K isn't harmonic, so its values at that temperature and above are rough.
No separate long-range electric term is added to the phonons, so the splitting of longitudinal from transverse optical modes is missing at Γ and rough near it.
Values above room temperature assume that the phase survives.

Wall time and hardware
The relaxation and the phonons at rest, under strain and at each volume, with their tests, in the learned potential, for S445 (60 atoms in the cell): 66 s on one H100 and 20 CPU cores, both shared with up to five other calculations.


The route over volume fits a parabola to the phonons' free energy and entropy. On the same volumes, other polynomials give:
| T (K) | Fit | Volume expansion (10⁻⁶/K) | Bulk modulus (GPa) |
| --- | --- | --- | --- |
| 300 | Parabola, as above | 76.8 | 20.4 |
| 300 | Cubic | 73.6 | 21.6 |
| 300 | Quartic | 71.5 | 21.9 |
So these quasi-harmonic values hang on the fit's order, which no bar covers. The higher orders also follow the noise more, so they
  don't replace the parabola's.